# Phonons of RbAu in DFT: RbYbAu3

Calculated with VASP (r²SCAN+rVV10) and phonopy.

## The displacements

| Run | Atom | Displacement (Å) | Energy above the undisplaced cell (meV) | Restoring force over displacement (eV/Å²) | Electronic steps |
| --- | --- | --- | --- | --- | --- |
| 1 | Rb 1 | −0.0072 −0.0125 −0.0139 | 0.30 | 1.446 | 15 |
| 2 | Au 17 | −0.0072 −0.0125 −0.0139 | 1.22 | 6.028 | 15 |
| 3 | Rb 1 | 0.0072 0.0125 0.0139 | 0.30 | 1.437 | 15 |
| 4 | Au 17 | 0.0072 0.0125 0.0139 | 1.22 | 6.022 | 15 |

## The run that the report quotes

```
DAV:   9    -0.105298669836E+04    0.55840E-05   -0.54992E-04 14088   0.113E-01    0.811E-02
DAV:  10    -0.105298671560E+04   -0.17239E-04   -0.23631E-04 12288   0.604E-02    0.339E-01
DAV:  11    -0.105298672064E+04   -0.50363E-05   -0.97214E-05  9896   0.490E-02    0.216E-01
DAV:  12    -0.105298672718E+04   -0.65424E-05   -0.48958E-05  8344   0.237E-02    0.274E-02
DAV:  13    -0.105298672805E+04   -0.86917E-06   -0.21375E-05  6776   0.207E-02    0.322E-02
DAV:  14    -0.105298672904E+04   -0.98640E-06   -0.96326E-06  5168   0.117E-02    0.104E-02
DAV:  15    -0.105298672882E+04    0.21773E-06   -0.49782E-06  5008   0.101E-02
   1 F= -.10529867E+04 E0= -.10529400E+04  d E =-.934894E-01
```

```
  FREE ENERGIE OF THE ION-ELECTRON SYSTEM (eV)
  ---------------------------------------------------
  free  energy   TOTEN  =     -1052.98672882 eV

  energy  without entropy=    -1052.89323940  energy(sigma->0) =    -1052.93998411
 POSITION                                       TOTAL-FORCE (eV/Angst)
 -----------------------------------------------------------------------------------
     -5.55750     -6.41725     -9.38774        -0.000363     -0.009704     -0.002803
     -5.55750     -6.41725     -4.02332        -0.000018      0.000799     -0.000751
    -11.11500     -6.41725     -9.38774         0.000166      0.000243     -0.000050
    -11.11500     -6.41725     -4.02332         0.000097      0.000162      0.000101
     -8.33625     -1.60431     -9.38774        -0.003262      0.001144     -0.000712
     -8.33625     -1.60431     -4.02332         0.000191     -0.000128      0.000031
     -2.77875     -1.60431     -9.38774        -0.002626     -0.001854      0.001512
     -2.77875     -1.60431     -4.02332         0.000320      0.000175      0.000849
    -13.89375     -8.02156     -6.70553         0.000306      0.000113      0.000839
    -13.89375     -8.02156     -1.34111        -0.002470     -0.001849      0.001418
     -8.33625     -8.02156     -6.70553         0.000161     -0.000139      0.000042
     -8.33625     -8.02156     -1.34111        -0.003392      0.001165     -0.000715
     -5.55750     -3.20862     -6.70553         0.000067      0.000198      0.000083
     -5.55750     -3.20862     -1.34111         0.000167      0.000296     -0.000028
    -11.11500     -3.20862     -6.70553         0.000010      0.000793     -0.000757
    -11.11500     -3.20862     -1.34111        -0.000324     -0.010413     -0.002966
     -0.00719     -0.01246     -0.01389         0.014591      0.025276      0.143344
      0.00000      0.00000     -5.36442         0.002251      0.003897      0.002516
     -5.55750      0.00000      0.00000        -0.000855      0.000878      0.000164
     -5.55750      0.00000     -5.36442        -0.000019     -0.000141      0.000025
     -8.33625     -4.81294      0.00000         0.001005     -0.000435     -0.000090
     -8.33625     -4.81294     -5.36442        -0.000017     -0.000027      0.000212
     -2.77875     -4.81294      0.00000        -0.000749     -0.001534     -0.000054
     -2.77875     -4.81294     -5.36442        -0.000090     -0.000019      0.000197
      0.00000      0.00000     -8.04664        -0.002682     -0.004647     -0.068575
      0.00000      0.00000     -2.68221        -0.002396     -0.004096     -0.073716
     -5.55750      0.00000     -8.04664        -0.000120      0.000211     -0.000173
     -5.55750      0.00000     -2.68221        -0.000116      0.000187     -0.000002
     -8.33625     -4.81294     -8.04664         0.000114     -0.000069      0.000019
     -8.33625     -4.81294     -2.68221         0.000140     -0.000038      0.000061
     -2.77875     -4.81294     -8.04664        -0.000044     -0.000225     -0.000053
     -2.77875     -4.81294     -2.68221        -0.000045     -0.000215      0.000032
 -----------------------------------------------------------------------------------
    total drift:                               -0.000181     -0.000404     -0.000838
```

## Frequencies at the wave vectors that the supercell holds, in THz

(0.000, 0.500, 0.000): 0.59 0.77 1.16 1.31 1.52 1.92 1.95 2.26 2.28 2.60 2.83 5.09

(0.500, 0.000, 0.000): 0.87 0.87 0.87 0.87 1.80 1.80 2.58 2.58 2.58 2.58 3.55 3.55

(0.500, 0.000, 0.500): 0.92 0.92 1.34 1.34 1.57 1.57 2.56 2.56 2.61 2.61 3.60 3.60
